# Excerpts of the magnetic runs: CeV3SbF20 (part 1 of 3)

The nominal charges in CeV3SbF20 are Ce +3, V +4, Sb +5 and F -1.

Starting structure, polymorph F1 (state F1-1), from a relaxation in r²SCAN+rVV10 that didn't meet its tolerances
atoms  volume (Å³ an atom)
50     13.814

Our DFT code, linear response in r²SCAN+U, polymorph F1, in a first state, with U in = Ce 4.0 eV, V 4.0 eV, cell repeated 1×1×1
Crystal: 50 atoms, lattice volume = 690.684 Å³
V (atom 40 and its equivalents): n₀ = 2.8061, χ₀ = -0.3091 eV⁻¹, χ = -0.1183 eV⁻¹, U = 5.217 eV
V (atom 41 and its equivalents): n₀ = 2.8392, χ₀ = -0.3058 eV⁻¹, χ = -0.1174 eV⁻¹, U = 5.245 eV
V (atom 42 and its equivalents): n₀ = 2.8350, χ₀ = -0.3073 eV⁻¹, χ = -0.1174 eV⁻¹, U = 5.261 eV
V (atom 43 and its equivalents): n₀ = 2.7985, χ₀ = -0.3128 eV⁻¹, χ = -0.1188 eV⁻¹, U = 5.221 eV
V (atom 44 and its equivalents): n₀ = 2.8391, χ₀ = -0.3080 eV⁻¹, χ = -0.1173 eV⁻¹, U = 5.275 eV
V (atom 45 and its equivalents): n₀ = 2.8359, χ₀ = -0.3059 eV⁻¹, χ = -0.1173 eV⁻¹, U = 5.252 eV
Ce (atom 48 and its equivalents): n₀ = 1.1308, χ₀ = -0.0264 eV⁻¹, χ = -0.0240 eV⁻¹, U = 3.812 eV
Ce (atom 49 and its equivalents): n₀ = 1.1323, χ₀ = -0.0276 eV⁻¹, χ = -0.0249 eV⁻¹, U = 3.952 eV

Our DFT code, linear response in r²SCAN+U, polymorph F1, in the lowest state of the search below, with U in = Ce 3.88 eV, V 5.25 eV, cell repeated 1×1×1
Crystal: 50 atoms, lattice volume = 690.684 Å³
V (atom 40 and its equivalents): n₀ = 2.7615, χ₀ = -0.2985 eV⁻¹, χ = -0.1167 eV⁻¹, U = 5.220 eV
V (atom 41 and its equivalents): n₀ = 2.7958, χ₀ = -0.2965 eV⁻¹, χ = -0.1160 eV⁻¹, U = 5.246 eV
V (atom 42 and its equivalents): n₀ = 2.7918, χ₀ = -0.2975 eV⁻¹, χ = -0.1159 eV⁻¹, U = 5.264 eV
V (atom 43 and its equivalents): n₀ = 2.7535, χ₀ = -0.3019 eV⁻¹, χ = -0.1171 eV⁻¹, U = 5.224 eV
V (atom 44 and its equivalents): n₀ = 2.7957, χ₀ = -0.2985 eV⁻¹, χ = -0.1159 eV⁻¹, U = 5.275 eV
V (atom 45 and its equivalents): n₀ = 2.7927, χ₀ = -0.2961 eV⁻¹, χ = -0.1158 eV⁻¹, U = 5.256 eV
Ce (atom 48 and its equivalents): n₀ = 1.1322, χ₀ = -0.0265 eV⁻¹, χ = -0.0241 eV⁻¹, U = 3.800 eV
Ce (atom 49 and its equivalents): n₀ = 1.1337, χ₀ = -0.0278 eV⁻¹, χ = -0.0250 eV⁻¹, U = 3.945 eV

U by element, polymorph F1. The U used comes from the state before the last search, as the mean over that element's sites, and the last column is how far it moves when recalculated in that search's lowest state
element  U used (eV)  from             change (eV)
Ce       3.88         linear response  -0.01
V        5.25         linear response  0.0

Occupation-matrix control in r²SCAN+U, polymorph F1, V with 1 electrons: 5 of 5 starts converged (the shell has 5 high-spin fillings), and the lowest 5 are listed
start            above lowest (eV an ion)  gap (eV)  moments (μB)
↑ xz, ↓ none     0.0000                    1.39      V |m| 0.77 to 0.79 Ce +0.94,+0.94
↑ yz, ↓ none     0.0000                    1.39      V |m| 0.77 to 0.79 Ce +0.94,+0.94
↑ x2-y2, ↓ none  0.0000                    1.39      V |m| 0.77 to 0.79 Ce +0.94,+0.94
↑ z2, ↓ none     0.0000                    1.39      V |m| 0.77 to 0.79 Ce +0.94,+0.94
↑ xy, ↓ none     0.2226                    1.45      V |m| 0.75 to 0.79 Ce +0.94,+0.94

Occupation-matrix control in r²SCAN+U, polymorph F1, Ce with 1 electrons: 11 of 11 starts converged (its two orbital bases give 11 distinct high-spin fillings), and the lowest 10 are listed.
  
start                above lowest (eV an ion)  gap (eV)  moments (μB)
↑ z(x2-y2), ↓ none   0.0000                    1.39      V |m| 0.77 to 0.79 Ce +0.94,+0.94
↑ yz2, ↓ none        0.0000                    1.39      V |m| 0.77 to 0.79 Ce +0.94,+0.94
↑ xz2, ↓ none        0.0000                    1.39      V |m| 0.77 to 0.79 Ce +0.94,+0.94
↑ y(z2-x2), ↓ none   0.0000                    1.38      V |m| 0.77 to 0.79 Ce +0.94,+0.94
↑ z3, ↓ none         0.0000                    1.39      V |m| 0.77 to 0.79 Ce +0.94,+0.94
↑ x(y2-z2), ↓ none   0.0000                    1.39      V |m| 0.77 to 0.79 Ce +0.94,+0.94
↑ x(x2-3y2), ↓ none  0.0000                    1.38      V |m| 0.77 to 0.79 Ce +0.94,+0.94
↑ xyz, ↓ none        0.1555                    1.17      V |m| 0.77 to 0.79 Ce +0.93,+0.93
↑ x3, ↓ none         0.1735                    1.07      V |m| 0.77 to 0.79 Ce +0.93,+0.93
↑ y3, ↓ none         0.1860                    1.04      V |m| 0.77 to 0.79 Ce +0.93,+0.93

U-ramping in r²SCAN+U, polymorph F1
share of U  E (eV)        gap (eV)
0           -76111.77873  0.125
0.1         -76109.23079  0.132
0.2         -76106.70436  0.142
0.4         -76101.77994  0.186
0.6         -76096.99188  0.418
0.8         -76092.31357  0.88
1           -76087.72773  1.386

The routes to the ground state at that U, polymorph F1. Each is named for its start, which the run is free to leave. The fillings tried have the nominal charge's count of electrons, or one within an electron of it. Where none of them beat the state that the search began with, an element's lowest filling is that state's
route                          E (eV)        gap (eV)  moments (μB)
lowest of all                  -76087.75614  1.393     V +0.77,-0.78,+0.77,-0.77,+0.78,+0.77 Ce -0.94,+0.94
each element's lowest filling  -76087.75212  1.385     V +0.77,+0.78,+0.77,+0.78,+0.79,+0.77 Ce +0.94,+0.94
Our code's search              -76087.75614  1.393     V +0.77,-0.78,+0.77,-0.77,+0.78,+0.77 Ce -0.94,+0.94
U-ramping                      -76087.72773  1.386     V +0.77,+0.78,+0.77,+0.78,+0.79,+0.77 Ce +0.94,+0.94

Unlike fillings after relaxation of the cell and atoms in r²SCAN+U+D4, polymorph F1. The spin orders are calculated on filling 2
state      atoms  volume (Å³ an atom)  space group  E (eV)        gap (eV)  moments (μB)
filling 1  50     14.281               P1           -76090.2014   1.99      V +0.77,+0.79,+0.78,+0.77,+0.79,+0.78 Ce +0.94,+0.94
filling 2  50     14.281               P1           -76090.20144  1.991     V +0.77,+0.79,+0.78,+0.77,+0.79,+0.78 Ce +0.94,+0.94
filling 3  50     14.281               P1           -76090.20144  1.991     V +0.77,+0.79,+0.78,+0.77,+0.79,+0.78 Ce +0.94,+0.94

The primitive cell to which the supercells and wavevectors below refer, and its spins, polymorph F1
a =   5.5537   0.0216   0.0068  (Å; length 5.554)
b =   1.6494   9.6303   0.0003  (Å; length 9.771)
c =   1.6392   1.2044  13.3614  (Å; length 13.515)
element  fractional position   moment (μB)
V        0.3733 0.0951 0.1905  +0.77
V        0.8789 0.9101 0.3366  +0.79
V        0.0053 0.3073 0.5187  +0.78
V        0.8581 0.5816 0.6972  +0.77
V        0.3734 0.3959 0.8406  +0.79
V        0.4952 0.7948 0.0273  +0.78
Ce       0.4207 0.6265 0.4698  +0.94
Ce       0.9337 0.1087 0.9630  +0.94

Collinear spin orders in r²SCAN+U, polymorph F1, with the occupation matrices held (which in tests changed such energies by up to about a third): the lowest 14 of 38, each against parallel spins in its own supercell (rows of the matrix on the primitive cell)
supercell    spins             above parallel (meV a primitive cell)  gap (eV)
100/010/001  uduududd          -6.168                                 1.99
100/010/001  uddduudu          -5.951                                 1.99
100/010/001  uduuduuu          -5.665                                 1.99
100/010/001  uddduuud          -5.494                                 1.99
100/010/001  ududuudu          -5.057                                 1.99
100/010/001  uduudduu          -5.048                                 1.99
100/010/001  udududdu          -4.541                                 1.99
100/011/002  uuuduuuddddudddu  -4.416                                 1.99
100/010/001  uddudddu          -4.335                                 1.99
110/020/001  udddduuuduuuuddd  -4.304                                 2.00
100/010/001  udududuu          -4.231                                 1.99
100/011/002  uuuduudddddudduu  -4.175                                 1.99
100/010/001  uddudduu          -4.092                                 1.99
100/011/002  uuuduuuudddudddd  -3.969                                 1.99

The order that is called the lowest from here on, polymorph F1
uduududd in 100/010/001


Our DFT code, HSE06, polymorph F1, the lowest order, run in supercell 100/010/001
Crystal: 50 atoms, lattice volume = 714.046 Å³
Magnetization: 0.0000 μB (206.0000 up, 206.0000 down)
Absolute magnetization: 8.9157 μB (∫|ρ↑−ρ↓|, with the PAW one-centre terms)
E sigma→0 (E₀):  -75965.825622 eV

Our DFT code, HSE06, polymorph F1, a rival (uddduudu in 100/010/001), run in supercell 100/010/001
Crystal: 50 atoms, lattice volume = 714.046 Å³
Magnetization: 0.0000 μB (206.0000 up, 206.0000 down)
Absolute magnetization: 8.9293 μB (∫|ρ↑−ρ↓|, with the PAW one-centre terms)
E sigma→0 (E₀):  -75965.824502 eV

That rival above the lowest order, polymorph F1. It is the closest among the orders that fit one supercell with the lowest, kept their moments before the hybrid and differ from it in the fitted pairs' alignments. The hybrid's difference is rounded to a hundredth of a meV
functional  meV a primitive cell
r²SCAN+U    0.217
HSE06       1.120

No Monte Carlo for polymorph F1, as the fit doesn't determine the couplings: it misses an order that is left out by over two fifths of the rms energy
range of the orders' energies, a spin, over k_B (K): 12.2

The lowest order after its own relaxation in r²SCAN+U+D4, polymorph F1
state         atoms  volume (Å³ an atom)  space group  E (eV)        gap (eV)  moments (μB)
lowest order  50     14.272               P1           -76090.20818  1.999     V +0.77,-0.79,+0.78,+0.77,-0.79,+0.78 Ce -0.94,-0.94



Our DFT code, the run with spin–orbit coupling, polymorph F1. Fully relativistic potentials give this energy a zero of its own.
  R²SCAN+U gives a shell that isn't half full too little orbital moment, in an f shell by several times, so its orbital and total
  moments here are unreliable
Magnetization: |M| = 0.0183 μB,  M = (+0.0183, -0.0004, -0.0000) μB
E sigma→0 (E₀):  -76030.077914 eV
--- Hubbard shell moments (per corrected site; Tr N in electrons; μ in μ_B) ---
  shell 0 (V): Tr N=2.7568  μ_S=(+1.0329, +0.0001, -0.0001)  μ_L=(-0.0219, +0.0012, +0.0004)  μ=(+1.0110, +0.0013, +0.0003)
  shell 1 (V): Tr N=2.7829  μ_S=(-1.0599, +0.0001, -0.0001)  μ_L=(+0.0164, +0.0008, +0.0001)  μ=(-1.0435, +0.0008, -0.0001)
  shell 2 (V): Tr N=2.7834  μ_S=(+1.0381, -0.0001, -0.0000)  μ_L=(-0.0212, +0.0074, +0.0099)  μ=(+1.0169, +0.0073, +0.0099)
  shell 3 (V): Tr N=2.7552  μ_S=(+1.0332, -0.0001, +0.0002)  μ_L=(-0.0225, +0.0001, +0.0005)  μ=(+1.0107, +0.0000, +0.0007)
  shell 4 (V): Tr N=2.7849  μ_S=(-1.0636, -0.0001, +0.0001)  μ_L=(+0.0166, -0.0004, -0.0002)  μ=(-1.0470, -0.0005, -0.0001)
  (the other shells' lines are left out)

Our DFT code, high-frequency dielectric tensor by linear response in HSE06, polymorph F1, and the hybrid's share of exact exchange
  2.292   -0.006   -0.019
 -0.006    2.303    0.005
 -0.019    0.005    2.311
3 / trace = 3 / 6.906 = 0.434

On the structure relaxed in r2SCAN+EpsX+D4, polymorph F1 (50 atoms, P1, 13.957 Å³ an atom). The gaps are between the points of a coarse k-mesh, and so are upper limits
method and order                E (eV)        gap (eV)  net moment (μB)  moments (μB)
r2SCAN+EpsX+D4, lowest order    -76067.80855  6.055     0.0              V +0.73,-0.76,+0.74,+0.74,-0.75,+0.74 Ce -0.95,-0.95
r2SCAN+EpsX+D4, parallel spins  -76067.79176  6.053     8.0              V +0.74,+0.76,+0.74,+0.74,+0.76,+0.74 Ce +0.95,+0.95
HSE06+D4, lowest order          -75970.1862   2.253     0.0              V +0.71,-0.73,+0.72,+0.71,-0.73,+0.72 Ce -0.94,-0.94
runs in which some moments turned over or changed size, to under a third, and which so ended in another state than they started in: that relaxation; the first row; the third row
the first row thereby came back to the order in which that relaxation began

The lowest order's own cell after that relaxation, and its moments over 0.3 μB, polymorph F1. Some moments turned over or were lost in that relaxation, so this is no longer the lowest order
a =   5.5712  -0.0062  -0.0105  (Å; length 5.571)
b =   1.6070   9.4791  -0.0341  (Å; length 9.614)
c =   1.5972   1.1377  13.2053  (Å; length 13.350)
element  fractional position   moment (μB)
V        0.3707 0.0979 0.1932  +0.73
V        0.8805 0.9074 0.3351  -0.76
V        0.9983 0.3088 0.5211  +0.74
V        0.8640 0.5855 0.7002  +0.74
V        0.3797 0.3931 0.8383  -0.76
V        0.4933 0.7968 0.0294  +0.74
Ce       0.4221 0.6253 0.4712  -0.95
Ce       0.9316 0.1069 0.9643  +0.95

Starting structure, polymorph F2 (state F2-1), from a relaxation in r²SCAN+rVV10 that didn't meet its tolerances
atoms  volume (Å³ an atom)
50     14.220

Our DFT code, linear response in r²SCAN+U, polymorph F2, in a first state, with U in = Ce 4.0 eV, V 4.0 eV, cell repeated 1×1×1
Crystal: 50 atoms, lattice volume = 711.015 Å³
V (atom 40 and its equivalents): n₀ = 2.8434, χ₀ = -0.3113 eV⁻¹, χ = -0.1185 eV⁻¹, U = 5.225 eV
V (atom 42 and its equivalents): n₀ = 2.8177, χ₀ = -0.3119 eV⁻¹, χ = -0.1188 eV⁻¹, U = 5.208 eV
V (atom 43 and its equivalents): n₀ = 2.8261, χ₀ = -0.3116 eV⁻¹, χ = -0.1188 eV⁻¹, U = 5.205 eV
Ce (atom 48 and its equivalents): n₀ = 1.1182, χ₀ = -0.0250 eV⁻¹, χ = -0.0232 eV⁻¹, U = 3.133 eV

Our DFT code, linear response in r²SCAN+U, polymorph F2, in the lowest state of an earlier search, with U in = Ce 3.13 eV, V 5.21 eV, cell repeated 1×1×1
Crystal: 50 atoms, lattice volume = 711.015 Å³
V (atom 40 and its equivalents): n₀ = 2.8010, χ₀ = -0.2988 eV⁻¹, χ = -0.1168 eV⁻¹, U = 5.215 eV
V (atom 41 and its equivalents): n₀ = 2.8010, χ₀ = -0.2988 eV⁻¹, χ = -0.1168 eV⁻¹, U = 5.215 eV
V (atom 42 and its equivalents): n₀ = 2.7753, χ₀ = -0.2998 eV⁻¹, χ = -0.1170 eV⁻¹, U = 5.210 eV
V (atom 43 and its equivalents): n₀ = 2.7836, χ₀ = -0.2994 eV⁻¹, χ = -0.1170 eV⁻¹, U = 5.203 eV
V (atom 44 and its equivalents): n₀ = 2.7836, χ₀ = -0.2994 eV⁻¹, χ = -0.1171 eV⁻¹, U = 5.203 eV
V (atom 45 and its equivalents): n₀ = 2.7753, χ₀ = -0.2998 eV⁻¹, χ = -0.1170 eV⁻¹, U = 5.210 eV
Ce (atom 48 and its equivalents): n₀ = 1.1265, χ₀ = -0.0306 eV⁻¹, χ = -0.0270 eV⁻¹, U = 4.386 eV
Ce (atom 49 and its equivalents): n₀ = 1.1265, χ₀ = -0.0306 eV⁻¹, χ = -0.0270 eV⁻¹, U = 4.386 eV

Our DFT code, linear response in r²SCAN+U, polymorph F2, in the lowest state of an earlier search, with U in = Ce 4.39 eV, V 5.21 eV, cell repeated 1×1×1
Crystal: 50 atoms, lattice volume = 711.015 Å³
V (atom 40 and its equivalents): n₀ = 2.8009, χ₀ = -0.2988 eV⁻¹, χ = -0.1168 eV⁻¹, U = 5.214 eV
V (atom 41 and its equivalents): n₀ = 2.8009, χ₀ = -0.2988 eV⁻¹, χ = -0.1168 eV⁻¹, U = 5.214 eV
V (atom 42 and its equivalents): n₀ = 2.7749, χ₀ = -0.2986 eV⁻¹, χ = -0.1169 eV⁻¹, U = 5.204 eV
V (atom 43 and its equivalents): n₀ = 2.7833, χ₀ = -0.2985 eV⁻¹, χ = -0.1170 eV⁻¹, U = 5.199 eV
V (atom 44 and its equivalents): n₀ = 2.7833, χ₀ = -0.2985 eV⁻¹, χ = -0.1170 eV⁻¹, U = 5.199 eV
V (atom 45 and its equivalents): n₀ = 2.7749, χ₀ = -0.2986 eV⁻¹, χ = -0.1169 eV⁻¹, U = 5.204 eV
Ce (atom 48 and its equivalents): n₀ = 1.1147, χ₀ = -0.0232 eV⁻¹, χ = -0.0214 eV⁻¹, U = 3.679 eV
Ce (atom 49 and its equivalents): n₀ = 1.1147, χ₀ = -0.0232 eV⁻¹, χ = -0.0214 eV⁻¹, U = 3.679 eV

Our DFT code, linear response in r²SCAN+U, polymorph F2, in the lowest state of the search below, with U in = Ce 3.68 eV, V 5.21 eV, cell repeated 1×1×1
Crystal: 50 atoms, lattice volume = 711.015 Å³
V (atom 40 and its equivalents): n₀ = 2.8009, χ₀ = -0.2988 eV⁻¹, χ = -0.1168 eV⁻¹, U = 5.214 eV
V (atom 41 and its equivalents): n₀ = 2.8009, χ₀ = -0.2988 eV⁻¹, χ = -0.1168 eV⁻¹, U = 5.214 eV
V (atom 42 and its equivalents): n₀ = 2.7750, χ₀ = -0.2991 eV⁻¹, χ = -0.1170 eV⁻¹, U = 5.206 eV
V (atom 43 and its equivalents): n₀ = 2.7835, χ₀ = -0.2989 eV⁻¹, χ = -0.1170 eV⁻¹, U = 5.200 eV
V (atom 44 and its equivalents): n₀ = 2.7835, χ₀ = -0.2989 eV⁻¹, χ = -0.1170 eV⁻¹, U = 5.200 eV
V (atom 45 and its equivalents): n₀ = 2.7750, χ₀ = -0.2991 eV⁻¹, χ = -0.1170 eV⁻¹, U = 5.206 eV
Ce (atom 48 and its equivalents): n₀ = 1.1214, χ₀ = -0.0266 eV⁻¹, χ = -0.0241 eV⁻¹, U = 4.009 eV
Ce (atom 49 and its equivalents): n₀ = 1.1214, χ₀ = -0.0266 eV⁻¹, χ = -0.0241 eV⁻¹, U = 4.008 eV



Occupation-matrix control in r²SCAN+U, polymorph F2, V with 1 electrons: 5 of 5 starts converged, and the lowest 5 end within 1 meV an ion of each other
above lowest (eV an ion)  gap (eV)  moments (μB)
0.0000                    1.53      V |m| 0.76 to 0.78 Ce +0.94,+0.94

Occupation-matrix control in r²SCAN+U, polymorph F2, Ce with 1 electrons: 11 of 11 starts converged (its two orbital bases give 11 distinct high-spin fillings), and the lowest 10 are listed.
  
start                above lowest (eV an ion)  gap (eV)  moments (μB)
↑ yz2, ↓ none        0.0000                    1.53      V |m| 0.76 to 0.78 Ce +0.94,+0.94
↑ z3, ↓ none         0.0000                    1.53      V |m| 0.76 to 0.78 Ce +0.94,+0.94
↑ xyz, ↓ none        0.0000                    1.53      V |m| 0.76 to 0.78 Ce +0.94,+0.94
↑ x(x2-3y2), ↓ none  0.0000                    1.53      V |m| 0.76 to 0.78 Ce +0.94,+0.94
↑ xz2, ↓ none        0.0011                    1.54      V |m| 0.76 to 0.78 Ce +0.94,+0.94
↑ x(y2-z2), ↓ none   0.0011                    1.54      V |m| 0.76 to 0.78 Ce +0.94,+0.94
↑ z(x2-y2), ↓ none   0.0011                    1.54      V |m| 0.76 to 0.78 Ce +0.94,+0.94
↑ x3, ↓ none         0.0011                    1.54      V |m| 0.76 to 0.78 Ce +0.94,+0.94
↑ y(z2-x2), ↓ none   0.0494                    1.45      V |m| 0.76 to 0.78 Ce +0.94,+0.94
↑ y3, ↓ none         0.1691                    1.21      V |m| 0.76 to 0.78 Ce +0.94,+0.94

U-ramping in r²SCAN+U, polymorph F2
share of U  E (eV)        gap (eV)
0           -76111.79159  0.147
0.1         -76109.26699  0.169
0.2         -76106.77862  0.199
0.4         -76101.9029   0.334
0.6         -76097.14971  0.632
0.8         -76092.49863  1.061
1           -76087.93865  1.541

The routes to the ground state at that U, polymorph F2. Each is named for its start, which the run is free to leave. The fillings tried have the nominal charge's count of electrons, or one within an electron of it. Where none of them beat the state that the search began with, an element's lowest filling is that state's
route                          E (eV)        gap (eV)  moments (μB)
lowest of all                  -76087.94156  1.529     V +0.78,+0.78,+0.76,+0.77,+0.77,+0.76 Ce +0.94,+0.94
each element's lowest filling  -76087.94151  1.53      V +0.78,+0.78,+0.76,+0.77,+0.77,+0.76 Ce +0.94,+0.94
Our code's search              -76087.93943  1.539     V +0.78,+0.78,+0.76,+0.77,+0.77,+0.76 Ce +0.94,+0.94
U-ramping                      -76087.93865  1.541     V +0.78,+0.78,+0.76,+0.77,+0.77,+0.76 Ce +0.94,+0.94

Unlike fillings after relaxation of the cell and atoms in r²SCAN+U+D4, polymorph F2. The spin orders are calculated on filling 2
state      atoms  volume (Å³ an atom)  space group  E (eV)        gap (eV)  moments (μB)
filling 1  50     14.841               P-1          -76090.33307  1.957     V +0.79,+0.79,+0.76,+0.77,+0.77,+0.76 Ce +0.95,+0.95
filling 2  50     14.839               P-1          -76090.33316  1.957     V +0.79,+0.79,+0.76,+0.77,+0.77,+0.76 Ce +0.95,+0.95

The primitive cell to which the supercells and wavevectors below refer, and its spins, polymorph F2
a =   6.7427  -0.0042  -0.0157  (Å; length 6.743)
b =   1.6098   9.8346   0.0004  (Å; length 9.966)
c =  -0.0208   1.4751  11.1885  (Å; length 11.285)
element  fractional position   moment (μB)
V        0.7147 0.6980 0.2492  +0.79
V        0.2861 0.3024 0.7506  +0.79
V        0.8102 0.3284 0.4208  +0.76
V        0.1992 0.6815 0.8985  +0.77
V        0.8014 0.3190 0.1012  +0.77
V        0.1906 0.6720 0.5790  +0.76
Ce       0.2503 0.4921 0.2573  +0.95
Ce       0.7503 0.5084 0.7424  +0.95


The order that is called the lowest from here on, polymorph F2
udududud in 100/010/001

Orders of polymorph F2 that are left out of that ranking and of the fit
supercell    spins     above parallel (meV a primitive cell)  why
100/010/001  udududdu  3.379                                  It lies far off the others' fit, as when an f shell's orbitals turn.


Our DFT code, HSE06, polymorph F2, the lowest order, run in supercell 100/010/002
Crystal: 100 atoms, lattice volume = 1483.926 Å³
Magnetization: 0.0000 μB (412.0000 up, 412.0000 down)
Absolute magnetization: 18.0894 μB (∫|ρ↑−ρ↓|, with the PAW one-centre terms)
E sigma→0 (E₀):  -151931.435389 eV

Our DFT code, HSE06, polymorph F2, a rival (ududududdddddddd in 100/010/002), run in supercell 100/010/002
Crystal: 100 atoms, lattice volume = 1483.926 Å³
Magnetization: -8.0000 μB (408.0000 up, 416.0000 down)
Absolute magnetization: 18.0987 μB (∫|ρ↑−ρ↓|, with the PAW one-centre terms)
E sigma→0 (E₀):  -151931.433151 eV

That rival above the lowest order, polymorph F2. It is the closest among the orders that fit one supercell with the lowest, kept their moments before the hybrid and differ from it in the fitted pairs' alignments. The hybrid's difference is rounded to a hundredth of a meV
functional  meV a primitive cell
r²SCAN+U    0.588
HSE06       1.120

No Monte Carlo for polymorph F2, as the fit doesn't determine the couplings: it misses an order that is left out by over two fifths of the rms energy
range of the orders' energies, a spin, over k_B (K): 5.63

The lowest order after its own relaxation in r²SCAN+U+D4, polymorph F2
state         atoms  volume (Å³ an atom)  space group  E (eV)        gap (eV)  moments (μB)
lowest order  50     14.839               P-1          -76090.33436  1.984     V +0.79,-0.79,+0.76,-0.77,+0.77,-0.76 Ce +0.95,-0.95



Our DFT code, the run with spin–orbit coupling, polymorph F2. Fully relativistic potentials give this energy a zero of its own.
  R²SCAN+U gives a shell that isn't half full too little orbital moment, in an f shell by several times, so its orbital and total
  moments here are unreliable
Magnetization: |M| = 0.0000 μB,  M = (+0.0000, -0.0000, -0.0000) μB
E sigma→0 (E₀):  -76030.283546 eV
--- Hubbard shell moments (per corrected site; Tr N in electrons; μ in μ_B) ---
  shell 0 (V): Tr N=2.7870  μ_S=(+1.0587, -0.0000, +0.0000)  μ_L=(-0.0177, +0.0004, -0.0007)  μ=(+1.0410, +0.0004, -0.0007)
  shell 1 (V): Tr N=2.7869  μ_S=(-1.0587, +0.0000, -0.0000)  μ_L=(+0.0177, -0.0004, +0.0007)  μ=(-1.0409, -0.0004, +0.0007)
  shell 2 (V): Tr N=2.7684  μ_S=(+1.0278, +0.0001, -0.0001)  μ_L=(-0.0213, -0.0059, +0.0040)  μ=(+1.0065, -0.0058, +0.0039)
  shell 3 (V): Tr N=2.7755  μ_S=(-1.0394, -0.0000, +0.0000)  μ_L=(+0.0194, -0.0017, +0.0000)  μ=(-1.0200, -0.0017, +0.0000)
  shell 4 (V): Tr N=2.7754  μ_S=(+1.0394, +0.0000, -0.0000)  μ_L=(-0.0194, +0.0017, -0.0000)  μ=(+1.0199, +0.0017, -0.0000)
  (the other shells' lines are left out)

Our DFT code, high-frequency dielectric tensor by linear response in HSE06, polymorph F2, and the hybrid's share of exact exchange
  2.266   -0.008   -0.007
 -0.008    2.170    0.027
 -0.007    0.027    2.236
3 / trace = 3 / 6.672 = 0.45
Our DFT code warned that the k-mesh looks too coarse for this response.

On the structure relaxed in r2SCAN+EpsX+D4, polymorph F2 (50 atoms, P-1, 14.337 Å³ an atom). The gaps are between the points of a coarse k-mesh, and so are upper limits
method and order                E (eV)        gap (eV)  net moment (μB)  moments (μB)
r2SCAN+EpsX+D4, lowest order    -76066.31727  6.232     0.0              V +0.76,-0.76,+0.73,-0.74,+0.74,-0.73 Ce +0.95,-0.95
r2SCAN+EpsX+D4, parallel spins  -76066.32695  6.219     8.0              V +0.76,+0.76,+0.73,+0.74,+0.74,+0.73 Ce +0.95,+0.95
HSE06+D4, lowest order          -75969.89638  2.2       0.0              V +0.73,-0.73,+0.71,-0.72,+0.72,-0.71 Ce +0.94,-0.94

The lowest order's own cell after that relaxation, and its moments over 0.3 μB, polymorph F2
a =   6.7012   0.0043  -0.0150  (Å; length 6.701)
b =   1.6123   9.7119   0.0133  (Å; length 9.845)
c =  -0.0181   1.4709  11.0184  (Å; length 11.116)
element  fractional position   moment (μB)
V        0.7121 0.6953 0.2492  +0.76
V        0.2887 0.3052 0.7506  -0.76
V        0.8084 0.3265 0.4220  +0.73
V        0.1976 0.6834 0.8980  -0.74
V        0.8031 0.3171 0.1018  +0.74
V        0.1923 0.6740 0.5778  -0.73
Ce       0.2532 0.4888 0.2574  +0.95
Ce       0.7476 0.5117 0.7424  -0.95

Starting structure, polymorph F3 (state F3-1), from a relaxation in r²SCAN+rVV10 that didn't meet its tolerances
atoms  volume (Å³ an atom)
50     14.279

Our DFT code, linear response in r²SCAN+U, polymorph F3, in a first state, with U in = Ce 4.0 eV, V 4.0 eV, cell repeated 1×1×1
Crystal: 50 atoms, lattice volume = 713.972 Å³
V (atom 40 and its equivalents): n₀ = 2.8098, χ₀ = -0.3072 eV⁻¹, χ = -0.1188 eV⁻¹, U = 5.159 eV
V (atom 41 and its equivalents): n₀ = 2.8690, χ₀ = -1.7768 eV⁻¹, χ = -0.1219 eV⁻¹, U = 7.059 eV
V (atom 42 and its equivalents): n₀ = 2.8438, χ₀ = -0.3070 eV⁻¹, χ = -0.1169 eV⁻¹, U = 5.295 eV
V (atom 43 and its equivalents): n₀ = 2.8128, χ₀ = -0.3040 eV⁻¹, χ = -0.1182 eV⁻¹, U = 5.168 eV
V (atom 44 and its equivalents): n₀ = 2.8112, χ₀ = -0.3049 eV⁻¹, χ = -0.1188 eV⁻¹, U = 5.139 eV
V (atom 45 and its equivalents): n₀ = 2.8442, χ₀ = -0.3097 eV⁻¹, χ = -0.1174 eV⁻¹, U = 5.289 eV
Ce (atom 48 and its equivalents): n₀ = 1.1005, χ₀ = -0.2121 eV⁻¹, χ = -0.0676 eV⁻¹, U = 10.016 eV
Ce (atom 49 and its equivalents): n₀ = 0.8874, χ₀ = -2.7726 eV⁻¹, χ = -0.1066 eV⁻¹, U = 8.636 eV

Our DFT code, linear response in r²SCAN+U, polymorph F3, in the lowest state of an earlier search, with U in = Ce 9.33 eV, V 5.52 eV, cell repeated 1×1×1
Crystal: 50 atoms, lattice volume = 713.972 Å³
V (atom 40 and its equivalents): n₀ = 2.7579, χ₀ = -0.2953 eV⁻¹, χ = -0.1169 eV⁻¹, U = 5.169 eV
V (atom 41 and its equivalents): n₀ = 2.7219, χ₀ = -0.3168 eV⁻¹, χ = -0.1193 eV⁻¹, U = 5.228 eV
V (atom 42 and its equivalents): n₀ = 2.7911, χ₀ = -0.2954 eV⁻¹, χ = -0.1152 eV⁻¹, U = 5.298 eV
V (atom 43 and its equivalents): n₀ = 2.7596, χ₀ = -0.2911 eV⁻¹, χ = -0.1163 eV⁻¹, U = 5.163 eV
V (atom 44 and its equivalents): n₀ = 2.7582, χ₀ = -0.2923 eV⁻¹, χ = -0.1169 eV⁻¹, U = 5.136 eV
V (atom 45 and its equivalents): n₀ = 2.7933, χ₀ = -0.2980 eV⁻¹, χ = -0.1155 eV⁻¹, U = 5.302 eV
Ce (atom 48 and its equivalents): n₀ = 1.0813, χ₀ = -0.0124 eV⁻¹, χ = -0.0120 eV⁻¹, U = 2.544 eV
Ce (atom 49 and its equivalents): n₀ = 1.1084, χ₀ = -0.0177 eV⁻¹, χ = -0.0167 eV⁻¹, U = 3.391 eV

Mean energy of the shell's filled levels (eV), polymorph F3, and the U at which r²SCAN+U meets HSE06: U in + (HSE06 − at U in) / (at U in + 1 − at U in)
element  measured from                      HSE06  at U in  at U in + 1  U (eV)
Ce       the mean of the filled F p levels  4.852  1.698    1.217        2.78

Our DFT code, linear response in r²SCAN+U, polymorph F3, in the lowest state of an earlier search, with U in = Ce 2.78 eV, V 5.22 eV, cell repeated 1×1×1
Crystal: 50 atoms, lattice volume = 713.972 Å³
V (atom 40 and its equivalents): n₀ = 2.7647, χ₀ = -0.2966 eV⁻¹, χ = -0.1173 eV⁻¹, U = 5.152 eV
V (atom 41 and its equivalents): n₀ = 2.9505, χ₀ = -0.4909 eV⁻¹, χ = -0.1060 eV⁻¹, U = 7.109 eV
V (atom 42 and its equivalents): n₀ = 2.8026, χ₀ = -0.2980 eV⁻¹, χ = -0.1154 eV⁻¹, U = 5.309 eV
V (atom 43 and its equivalents): n₀ = 2.7685, χ₀ = -0.2940 eV⁻¹, χ = -0.1166 eV⁻¹, U = 5.172 eV
V (atom 44 and its equivalents): n₀ = 2.7661, χ₀ = -0.2944 eV⁻¹, χ = -0.1171 eV⁻¹, U = 5.141 eV
V (atom 45 and its equivalents): n₀ = 2.8028, χ₀ = -0.3006 eV⁻¹, χ = -0.1163 eV⁻¹, U = 5.275 eV
Ce (atom 48 and its equivalents): n₀ = 0.9786, χ₀ = -2.8878 eV⁻¹, χ = -0.0966 eV⁻¹, U = 9.933 eV
Ce (atom 49 and its equivalents): n₀ = 0.7590, χ₀ = -2.3574 eV⁻¹, χ = -0.1079 eV⁻¹, U = 8.565 eV

Our DFT code, linear response in r²SCAN+U, polymorph F3, in the lowest state of the search below, with U in = Ce 9.25 eV, V 5.53 eV, cell repeated 1×1×1
Crystal: 50 atoms, lattice volume = 713.972 Å³
V (atom 40 and its equivalents): n₀ = 2.7576, χ₀ = -0.2952 eV⁻¹, χ = -0.1169 eV⁻¹, U = 5.171 eV
V (atom 41 and its equivalents): n₀ = 2.7215, χ₀ = -0.3168 eV⁻¹, χ = -0.1193 eV⁻¹, U = 5.228 eV
V (atom 42 and its equivalents): n₀ = 2.7907, χ₀ = -0.2953 eV⁻¹, χ = -0.1151 eV⁻¹, U = 5.299 eV
V (atom 43 and its equivalents): n₀ = 2.7592, χ₀ = -0.2910 eV⁻¹, χ = -0.1163 eV⁻¹, U = 5.165 eV
V (atom 44 and its equivalents): n₀ = 2.7578, χ₀ = -0.2922 eV⁻¹, χ = -0.1168 eV⁻¹, U = 5.137 eV
V (atom 45 and its equivalents): n₀ = 2.7929, χ₀ = -0.2979 eV⁻¹, χ = -0.1155 eV⁻¹, U = 5.302 eV
Ce (atom 48 and its equivalents): n₀ = 1.0817, χ₀ = -0.0125 eV⁻¹, χ = -0.0121 eV⁻¹, U = 2.559 eV
Ce (atom 49 and its equivalents): n₀ = 1.1090, χ₀ = -0.0179 eV⁻¹, χ = -0.0169 eV⁻¹, U = 3.410 eV

Mean energy of the shell's filled levels (eV), polymorph F3, and the U at which r²SCAN+U meets HSE06: U in + (HSE06 − at U in) / (at U in + 1 − at U in)
element  measured from                      HSE06  at U in  at U in + 1  U (eV)
Ce       the mean of the filled F p levels  4.852  1.736    1.255        2.78



Occupation-matrix control in r²SCAN+U, polymorph F3, V with 1 electrons: 5 of 5 starts converged (the shell has 5 high-spin fillings), and the lowest 5 are listed
start            above lowest (eV an ion)  gap (eV)  moments (μB)
↑ xz, ↓ none     0.0000                    2.01      V |m| 0.76 to 0.83 Ce +0.95,+0.89
↑ yz, ↓ none     0.0000                    2.01      V |m| 0.76 to 0.83 Ce +0.95,+0.89
↑ x2-y2, ↓ none  0.0000                    2.01      V |m| 0.76 to 0.83 Ce +0.95,+0.89
↑ z2, ↓ none     0.0000                    2.01      V |m| 0.76 to 0.83 Ce +0.95,+0.89
↑ xy, ↓ none     0.2484                    1.75      V |m| 0.75 to 0.83 Ce +0.95,+0.89

Occupation-matrix control in r²SCAN+U, polymorph F3, Ce with 1 electrons: 11 of 11 starts converged (its two orbital bases give 11 distinct high-spin fillings), and the lowest 10 are listed.
  
start                above lowest (eV an ion)  gap (eV)  moments (μB)
↑ y3, ↓ none         0.0000                    2.01      V |m| 0.76 to 0.83 Ce +0.95,+0.89
↑ y(3x2-y2), ↓ none  0.0006                    2.01      V |m| 0.76 to 0.83 Ce +0.95,+0.89
↑ x(y2-z2), ↓ none   0.0023                    1.96      V |m| 0.76 to 0.83 Ce +0.95,+0.89
↑ z3, ↓ none         0.0024                    2.01      V |m| 0.76 to 0.83 Ce +0.95,+0.89
↑ x3, ↓ none         0.0025                    2.00      V |m| 0.76 to 0.83 Ce +0.95,+0.89
↑ yz2, ↓ none        0.0047                    1.95      V |m| 0.76 to 0.83 Ce +0.95,+0.89
↑ x(x2-3y2), ↓ none  0.0048                    1.95      V |m| 0.76 to 0.83 Ce +0.95,+0.89
↑ z(x2-y2), ↓ none   0.0155                    2.00      V |m| 0.76 to 0.83 Ce +0.95,+0.89
↑ xyz, ↓ none        0.0425                    2.00      V |m| 0.76 to 0.83 Ce +0.95,+0.89
↑ y(z2-x2), ↓ none   0.0696                    1.59      V |m| 0.76 to 0.83 Ce +0.95,+0.89

U-ramping in r²SCAN+U, polymorph F3
share of U  E (eV)        gap (eV)
0           -76111.6379   0.025
0.1         -76108.69082  0.035
0.2         -76105.82403  0.046
0.4         -76100.29861  0.076
0.6         -76095.04224  0.395
0.8         -76090.03178  1.325
1           -76085.15234  1.997

The routes to the ground state at that U, polymorph F3. Each is named for its start, which the run is free to leave. The fillings tried have the nominal charge's count of electrons, or one within an electron of it. Where none of them beat the state that the search began with, an element's lowest filling is that state's
route                          E (eV)        gap (eV)  moments (μB)
lowest of all                  -76085.16135  2.006     V +0.77,+0.83,+0.77,+0.76,+0.77,+0.77 Ce +0.95,+0.89
each element's lowest filling  -76085.16128  2.006     V +0.77,+0.83,+0.77,+0.76,+0.77,+0.77 Ce +0.95,+0.89
Our code's search              -76085.15822  2.007     V +0.77,-0.83,-0.77,-0.76,+0.76,+0.77 Ce +0.95,-0.89
U-ramping                      -76085.15234  1.997     V +0.77,+0.83,+0.77,+0.76,+0.77,+0.77 Ce +0.95,+0.89

Unlike fillings after relaxation of the cell and atoms in r²SCAN+U+D4, polymorph F3. The spin orders are calculated on filling 2
state      atoms  volume (Å³ an atom)  space group  E (eV)        gap (eV)  moments (μB)
filling 1  50     14.926               P1           -76087.97686  2.719     V +0.77,+0.80,+0.78,+0.77,+0.77,+0.78 Ce +0.95,+0.91
filling 2  50     14.907               P1           -76087.98403  2.732     V +0.77,+0.80,+0.78,+0.77,+0.77,+0.78 Ce +0.95,+0.91
filling 3  50     14.928               P1           -76087.97697  2.722     V +0.77,+0.80,+0.78,+0.77,+0.77,+0.78 Ce +0.95,+0.91

The primitive cell to which the supercells and wavevectors below refer, and its spins, polymorph F3
a =   8.2055   0.1881  -0.0618  (Å; length 8.208)
b =   1.7667   8.2724  -0.2211  (Å; length 8.462)
c =   2.0740   0.8802  10.9978  (Å; length 11.226)
element  fractional position   moment (μB)
V        0.8800 0.5080 0.1644  +0.77
V        0.8406 0.6372 0.8473  +0.80
V        0.4883 0.8781 0.4824  +0.78
V        0.4467 0.4612 0.6088  +0.77
V        0.4027 0.5596 0.2900  +0.77
V        0.8341 0.9579 0.0672  +0.78
Ce       0.9406 0.5712 0.5297  +0.95
Ce       0.3016 0.6784 0.9380  +0.91

Collinear spin orders in r²SCAN+U, polymorph F3, with the occupation matrices held (which in tests changed such energies by up to about a third): the lowest 14 of 38, each against parallel spins in its own supercell (rows of the matrix on the primitive cell)
supercell    spins             above parallel (meV a primitive cell)  gap (eV)
100/011/002  udddduddduuuuduu  -3.704                                 2.73
100/010/001  uuddduuu          -3.343                                 2.74
100/010/001  uuddduud          -2.921                                 2.74
100/011/002  udddduudduuuuddu  -2.755                                 2.74
100/010/001  uddddddu          -2.626                                 2.74
100/020/001  uudddududduuudud  -2.331                                 2.74
100/010/001  uudddudd          -1.918                                 2.74
100/020/001  uudddudddduuuduu  -1.914                                 2.74
100/010/001  uudddduu          -1.796                                 2.74
100/010/001  uddudddd          -1.537                                 2.74
100/011/002  uududduddduduudu  -1.313                                 2.74
100/010/001  uddudddu          -1.243                                 2.74
100/011/002  dduduuuduudddddu  -1.197                                 2.74
100/010/001  uuuudduu          -1.019                                 2.74

The order that is called the lowest from here on, polymorph F3
udddduddduuuuduu in 100/011/002


Our DFT code, HSE06, polymorph F3, the lowest order, run in supercell 100/011/002
Crystal: 100 atoms, lattice volume = 1490.677 Å³
Magnetization: 0.0000 μB (412.0000 up, 412.0000 down)
Absolute magnetization: 17.8135 μB (∫|ρ↑−ρ↓|, with the PAW one-centre terms)
E sigma→0 (E₀):  -151931.139274 eV

Our DFT code, HSE06, polymorph F3, a rival (uuddduuu in 100/010/001), run in supercell 100/011/002
Crystal: 100 atoms, lattice volume = 1490.677 Å³
Magnetization: 4.0000 μB (414.0000 up, 410.0000 down)
Absolute magnetization: 17.8095 μB (∫|ρ↑−ρ↓|, with the PAW one-centre terms)
E sigma→0 (E₀):  -151931.138780 eV

That rival above the lowest order, polymorph F3. It is the closest among the orders that fit one supercell with the lowest, kept their moments before the hybrid and differ from it in the fitted pairs' alignments. The hybrid's difference is rounded to a hundredth of a meV
functional  meV a primitive cell
r²SCAN+U    0.362
HSE06       0.250

No Monte Carlo for polymorph F3, as the fit doesn't determine the couplings: it misses an order that is left out by over two fifths of the rms energy
range of the orders' energies, a spin, over k_B (K): 10.9

The lowest order after its own relaxation in r²SCAN+U+D4, polymorph F3. A supercell has its own k-mesh, so this energy doesn't compare with the primitive cell's
state         atoms  volume (Å³ an atom)  space group  E (eV)        gap (eV)  moments (μB)
lowest order  100    14.907               P1           -152175.9756  2.735     V |m| 0.77 to 0.80 Ce -0.95,-0.91,+0.95,+0.91



Our DFT code, the run with spin–orbit coupling, polymorph F3. Fully relativistic potentials give this energy a zero of its own.
  R²SCAN+U gives a shell that isn't half full too little orbital moment, in an f shell by several times, so its orbital and total
  moments here are unreliable
Magnetization: |M| = 0.0000 μB,  M = (-0.0000, +0.0000, -0.0000) μB
E sigma→0 (E₀):  -152055.905136 eV
--- Hubbard shell moments (per corrected site; Tr N in electrons; μ in μ_B) ---
  shell 0 (V): Tr N=2.7496  μ_S=(+1.0313, +0.0001, -0.0000)  μ_L=(-0.0205, -0.0056, +0.0004)  μ=(+1.0108, -0.0055, +0.0003)
  shell 1 (V): Tr N=2.7454  μ_S=(-1.0261, -0.0000, -0.0000)  μ_L=(+0.0197, -0.0026, +0.0006)  μ=(-1.0064, -0.0026, +0.0006)
  shell 2 (V): Tr N=2.7773  μ_S=(-1.0443, +0.0001, -0.0000)  μ_L=(+0.0177, -0.0076, +0.0015)  μ=(-1.0266, -0.0075, +0.0015)
  shell 3 (V): Tr N=2.7470  μ_S=(-1.0305, -0.0000, -0.0000)  μ_L=(+0.0233, +0.0032, -0.0002)  μ=(-1.0072, +0.0032, -0.0002)
  shell 4 (V): Tr N=2.7483  μ_S=(-1.0259, +0.0001, +0.0001)  μ_L=(+0.0220, -0.0006, -0.0033)  μ=(-1.0039, -0.0006, -0.0032)
  (the other shells' lines are left out)

Our DFT code, high-frequency dielectric tensor by linear response in HSE06, polymorph F3, and the hybrid's share of exact exchange
  2.304   -0.015   -0.010
 -0.015    2.200    0.007
 -0.010    0.007    2.272
3 / trace = 3 / 6.776 = 0.443
Our DFT code warned that the k-mesh looks too coarse for this response.

On the structure relaxed in r2SCAN+EpsX+D4, polymorph F3 (100 atoms, P1, 14.357 Å³ an atom). The gaps are between the points of a coarse k-mesh, and so are upper limits
method and order                E (eV)         gap (eV)  net moment (μB)  moments (μB)
r2SCAN+EpsX+D4, lowest order    -152133.0778   5.043     0.0              V |m| 0.74 to 0.77 Ce -0.96,-0.91,+0.96,+0.91
r2SCAN+EpsX+D4, parallel spins  -152133.06727  5.042     16.0             V |m| 0.74 to 0.77 Ce +0.96,+0.91,+0.96,+0.91
HSE06+D4, lowest order          -151939.44025  1.161     0.0              V |m| 0.71 to 0.75 Ce -0.95,-0.89,+0.95,+0.89

The lowest order's own cell after that relaxation, and its moments over 0.3 μB, polymorph F3
a =  -8.0984  -0.1860   0.0589  (Å; length 8.101)
b =  -0.3059   7.2987 -11.0732  (Å; length 13.266)
c =  -3.7935  -9.0526 -10.6478  (Å; length 14.482)
element  fractional position   moment (μB)
V        0.1202 0.6727 0.1626  +0.74
V        0.1598 0.3956 0.7569  -0.77
V        0.5113 0.6973 0.8207  -0.74
V        0.5524 0.4259 0.9649  -0.73
V        0.5956 0.6342 0.0753  -0.74
V        0.1658 0.9459 0.9878  +0.74
Ce       0.0581 0.5199 0.9502  -0.96
Ce       0.6980 0.3700 0.6916  -0.91
V        0.1202 0.1727 0.6626  -0.74
V        0.1598 0.8955 0.2569  +0.77
V        0.5113 0.1973 0.3207  +0.74
V        0.5524 0.9259 0.4649  +0.73
V        0.5956 0.1342 0.5753  +0.74
V        0.1658 0.4459 0.4878  -0.74
Ce       0.0581 0.0199 0.4501  +0.96
Ce       0.6980 0.8700 0.1916  +0.91

Starting structure, polymorph S10, from a relaxation in r²SCAN+rVV10 that didn't meet its tolerances
atoms  volume (Å³ an atom)
50     14.172

Our DFT code, linear response in r²SCAN+U, polymorph S10, in a first state, with U in = Ce 4.0 eV, V 4.0 eV, cell repeated 1×1×1
Crystal: 50 atoms, lattice volume = 708.606 Å³
V (atom 40 and its equivalents): n₀ = 2.7984, χ₀ = -0.3101 eV⁻¹, χ = -0.1188 eV⁻¹, U = 5.193 eV
V (atom 41 and its equivalents): n₀ = 2.8176, χ₀ = -0.3112 eV⁻¹, χ = -0.1186 eV⁻¹, U = 5.221 eV
V (atom 42 and its equivalents): n₀ = 2.8444, χ₀ = -0.3052 eV⁻¹, χ = -0.1172 eV⁻¹, U = 5.257 eV
V (atom 43 and its equivalents): n₀ = 2.7938, χ₀ = -0.3154 eV⁻¹, χ = -0.1189 eV⁻¹, U = 5.239 eV
V (atom 44 and its equivalents): n₀ = 2.8254, χ₀ = -0.3081 eV⁻¹, χ = -0.1181 eV⁻¹, U = 5.223 eV
V (atom 45 and its equivalents): n₀ = 2.8273, χ₀ = -0.3068 eV⁻¹, χ = -0.1181 eV⁻¹, U = 5.205 eV
Ce (atom 48 and its equivalents): n₀ = 1.1299, χ₀ = -0.0273 eV⁻¹, χ = -0.0246 eV⁻¹, U = 3.996 eV
Ce (atom 49 and its equivalents): n₀ = 1.1232, χ₀ = -0.0272 eV⁻¹, χ = -0.0245 eV⁻¹, U = 4.114 eV

Our DFT code, linear response in r²SCAN+U, polymorph S10, in the lowest state of the search below, with U in = Ce 4.05 eV, V 5.22 eV, cell repeated 1×1×1
Crystal: 50 atoms, lattice volume = 708.606 Å³
V (atom 40 and its equivalents): n₀ = 2.7545, χ₀ = -0.2995 eV⁻¹, χ = -0.1172 eV⁻¹, U = 5.195 eV
V (atom 41 and its equivalents): n₀ = 2.7744, χ₀ = -0.3012 eV⁻¹, χ = -0.1171 eV⁻¹, U = 5.218 eV
V (atom 42 and its equivalents): n₀ = 2.8024, χ₀ = -0.2959 eV⁻¹, χ = -0.1158 eV⁻¹, U = 5.258 eV
V (atom 43 and its equivalents): n₀ = 2.7495, χ₀ = -0.3039 eV⁻¹, χ = -0.1172 eV⁻¹, U = 5.240 eV
V (atom 44 and its equivalents): n₀ = 2.7826, χ₀ = -0.2984 eV⁻¹, χ = -0.1166 eV⁻¹, U = 5.222 eV
V (atom 45 and its equivalents): n₀ = 2.7846, χ₀ = -0.2971 eV⁻¹, χ = -0.1166 eV⁻¹, U = 5.208 eV
Ce (atom 48 and its equivalents): n₀ = 1.1296, χ₀ = -0.0263 eV⁻¹, χ = -0.0239 eV⁻¹, U = 3.864 eV
Ce (atom 49 and its equivalents): n₀ = 1.1231, χ₀ = -0.0260 eV⁻¹, χ = -0.0236 eV⁻¹, U = 3.942 eV

U by element, polymorph S10. The U used comes from the state before the last search, as the mean over that element's sites, and the last column is how far it moves when recalculated in that search's lowest state
element  U used (eV)  from             change (eV)
Ce       4.05         linear response  -0.15
V        5.22         linear response  0.0

Occupation-matrix control in r²SCAN+U, polymorph S10, V with 1 electrons: 5 of 5 starts converged (the shell has 5 high-spin fillings), and the lowest 5 are listed
start            above lowest (eV an ion)  gap (eV)  moments (μB)
↑ xz, ↓ none     0.0000                    1.21      V |m| 0.76 to 0.78 Ce +0.94,+0.93
↑ yz, ↓ none     0.0000                    1.21      V |m| 0.76 to 0.78 Ce +0.94,+0.93
↑ x2-y2, ↓ none  0.0000                    1.21      V |m| 0.76 to 0.78 Ce +0.94,+0.93
↑ z2, ↓ none     0.0000                    1.21      V |m| 0.76 to 0.78 Ce +0.94,+0.93
↑ xy, ↓ none     0.1237                    1.26      V |m| 0.75 to 0.78 Ce +0.94,+0.93
